# A search for non-collinear orders for O18: BaSrV3PbO9

Its self-consistent runs, the preliminary ones and those for corrections included. Energies and band edges depend on the cutoff and k-points, and different programs and functionals share no zero
| Program | Functional | Cutoff (eV) | Cell | Å³/atom | k-points | Energy (eV) | Pressure (GPa) | Largest force (eV/Å) |
| --- | --- | --- | --- | --- | --- | --- | --- | --- |
| Our DFT code | r2scan+rvv10 (spin) | 420 | Ba2Sr2Pb2V6O18 | 11.748 | 31 | −70629.21157 | −0.541 | 0.1922 |
| Our DFT code | r2scan+rvv10 (spin) | 420 | Ba1Sr1Pb1V3O9 | 11.748 | 62 | −35314.58746 | −0.166 | 0.0196 |
| Our DFT code | r2scan+rvv10 (spin) | 420 | Ba1Sr1Pb1V3O9 | 11.748 | 62 | −35314.42641 | −0.110 | 0.2799 |
| Our DFT code | r2scan+rvv10 (spin) | 420 | Ba1Sr1Pb1V3O9 | 11.748 | 62 | −35314.44215 | −0.227 | 0.2544 |
| Our DFT code | r2scan+rvv10 (spin) | 420 | Ba1Sr1Pb1V3O9 | 11.748 | 62 | −35314.43170 | −0.156 | 0.2449 |
| Our DFT code | r2scan+rvv10 (spin) | 420 | Ba2Sr2Pb2V6O18 | 11.748 | 36 | −70629.07042 | −0.727 | 0.3385 |
| Our DFT code | r2scan+rvv10 (spin) | 420 | Ba2Sr2Pb2V6O18 | 11.748 | 36 | −70629.18782 | −0.505 | 0.1000 |
| Our DFT code | r2scan+rvv10 (spin) | 420 | Ba2Sr2Pb2V6O18 | 11.748 | 36 | −70629.14134 | −0.501 | 0.2381 |
| Our DFT code | r2scan+rvv10 (spin) | 420 | Ba2Sr2Pb2V6O18 | 11.748 | 31 | −70629.16958 | −0.520 | 0.2556 |
| Our DFT code | r2scan+rvv10 (spin) | 420 | Ba2Sr2Pb2V6O18 | 11.748 | 36 | −70629.18869 | −0.497 | 0.1080 |
| Our DFT code | r2scan+rvv10 (spin) | 420 | Ba2Sr2Pb2V6O18 | 11.748 | 36 | −70629.14280 | −0.480 | 0.2450 |
| Our DFT code | r2scan+rvv10 (non-collinear) | 420 | Ba2Sr2Pb2V6O18 | 11.748 | 36 | −70629.18855 |  |  |
| Our DFT code | r2scan+rvv10 (non-collinear) | 420 | Ba2Sr2Pb2V6O18 | 11.748 | 36 | −70629.11839 |  |  |
| Our DFT code | r2scan+rvv10 (spin) | 420 | Ba2Sr2Pb2V6O18 | 11.748 | 36 | −70629.15496 | −0.488 | 0.2536 |
| Our DFT code | r2scan+rvv10 (spin) | 420 | Ba2Sr2Pb2V6O18 | 11.748 | 31 | −70629.21458 | −0.552 | 0.1844 |
| Our DFT code | r2scan+rvv10 (non-collinear) | 420 | Ba2Sr2Pb2V6O18 | 11.748 | 36 | −70629.08762 |  |  |
| Our DFT code | r2scan+rvv10 (spin) | 420 | Ba2Sr2Pb2V6O18 | 11.748 | 36 | −70629.13219 | −0.493 | 0.2653 |
| Our DFT code | r2scan+rvv10 (spin) | 420 | Ba2Sr2Pb2V6O18 | 11.748 | 31 | −70629.22230 | −0.565 | 0.1939 |
| Our DFT code | r2scan+rvv10 (spin) | 420 | Ba2Sr2Pb2V6O18 | 11.748 | 36 | −70629.13673 | −0.475 | 0.2811 |
| Our DFT code | r2scan+rvv10 (spin) | 420 | Ba2Sr2Pb2V6O18 | 11.748 | 31 | −70629.16238 | −0.510 | 0.2655 |
| Our DFT code | r2scan+rvv10 (spin) | 500 | Ba2Sr2Pb2V6O18 | 11.748 | 46 | −70629.30523 | −0.553 | 0.1898 |
| Our DFT code | r2scan+rvv10 (spin) | 500 | Ba2Sr2Pb2V6O18 | 11.700 | 31 | −70629.32629 | 0.001 | 0.0009 |
| Our DFT code | r2scan+rvv10 (spin) | 500 | Ba2Sr2Pb2V6O18 | 11.700 | 46 | −70629.32644 | 0.000 | 0.0008 |

Further known sources of error: an incomplete relaxation.
